# Self-consistent phonons for F1-1: TbNd2Zr3

Its self-consistent runs, the preliminary ones and those for corrections included. Energies and band edges depend on the cutoff and k-points, and different programs and functionals share no zero
| Program | Functional | Cutoff (eV) | Cell | Å³/atom | k-points | Energy (eV) | Pressure (GPa) | Largest force (eV/Å) |
| --- | --- | --- | --- | --- | --- | --- | --- | --- |
| Our DFT code | pbesol (4f in the core) | 500 | Nd8Tb4Zr12 | 28.760 | 8 | −133839.86222 | −2.297 | 0.1516 |
| Our DFT code | pbesol (4f in the core) | 500 | Nd8Tb4Zr12 | 27.586 | 21 | −133840.11949 | 0.001 | 0.0046 |
| Our DFT code | pbesol (4f in the core) | 500 | Nd8Tb4Zr12 | 27.586 | 42 | −133840.12082 | −0.002 | 0.0147 |
| Our DFT code | pbesol (4f in the core) | 500 | Nd8Tb4Zr12 | 27.586 | 16 | −133840.12186 | 0.016 | 0.0240 |
| Our DFT code | pbesol (4f in the core) | 500 | Nd16Tb8Zr24 | 27.735 | 8 | −267677.96231 | −0.634 | 1.2016 |
| Our DFT code | pbesol (4f in the core) | 500 | Nd16Tb8Zr24 | 27.735 | 8 | −267678.58223 | −0.115 | 1.1806 |
| Our DFT code | pbesol (4f in the core) | 500 | Nd16Tb8Zr24 | 27.735 | 8 | −267678.29219 | −0.381 | 1.4335 |
| Our DFT code | pbesol (4f in the core) | 500 | Nd16Tb8Zr24 | 27.735 | 8 | −267678.49493 | −0.136 | 1.7990 |
| Our DFT code | pbesol (4f in the core) | 500 | Nd16Tb8Zr24 | 27.735 | 8 | −267678.16734 | −0.193 | 1.4696 |
| Our DFT code | pbesol (4f in the core) | 500 | Nd16Tb8Zr24 | 27.735 | 8 | −267678.42973 | 0.081 | 1.0010 |
| Our DFT code | pbesol (4f in the core) | 500 | Nd16Tb8Zr24 | 27.735 | 8 | −267678.01863 | −0.232 | 1.4339 |
| Our DFT code | pbesol (4f in the core) | 500 | Nd16Tb8Zr24 | 27.735 | 8 | −267678.56763 | −0.112 | 1.1582 |
| Our DFT code | pbesol (4f in the core) | 500 | Nd16Tb8Zr24 | 27.735 | 8 | −267678.57052 | −0.225 | 0.9206 |
| Our DFT code | pbesol (4f in the core) | 500 | Nd16Tb8Zr24 | 27.735 | 8 | −267678.82738 | −0.098 | 0.9185 |
| Our DFT code | pbesol (4f in the core) | 500 | Nd16Tb8Zr24 | 27.735 | 8 | −267678.57462 | −0.638 | 1.0487 |
| Our DFT code | pbesol (4f in the core) | 500 | Nd16Tb8Zr24 | 27.735 | 8 | −267677.93805 | 0.049 | 1.4440 |
| Our DFT code | pbesol (4f in the core) | 500 | Nd16Tb8Zr24 | 27.735 | 8 | −267678.29592 | −0.107 | 1.2680 |
| Our DFT code | pbesol (4f in the core) | 500 | Nd16Tb8Zr24 | 27.735 | 8 | −267678.21928 | −0.252 | 1.1714 |
